# Charges and bonding: Zr5Po4F12, polymorph S8

Calculated with VASP (r²SCAN+rVV10, r²SCAN and HSE06).

The nominal charges in Zr5Po4F12 are Zr +4, Po -2 and F -1.

Charges and bonding of Zr5Po4F12 in polymorph S8
Structure: S8 (P1), 42 atoms
Method: Bader basins of the density in r²SCAN with rVV10, by critic2

Bader charges (e) and basin volumes (Å³), as each element's mean (± is the change with lighter settings and to HSE06, and at least 0.01)
Zr: +2.40 ± 0.05, nominal charge +4, volume 12.3, sites from +1.67 to +2.92
Po: -0.75 ± 0.02, nominal charge -2, volume 47.5, sites from -0.83 to -0.68
F: -0.75 ± 0.01, nominal charge -1, volume 14.0, sites from -0.80 to -0.72
Nominal charges are assumed with the formula, for every polymorph alike, and need not be this structure's oxidation states

Hirshfeld charges (e), as each element's mean
Zr +0.54, Po -0.08, F -0.20

Least density on the line between neighbours (e/Å³), as a mean, with their mean distance and the ELF there
Zr–F: 0.55 at 2.11 Å, ELF 0.15
Zr–Po: 0.27 at 3.10 Å, ELF 0.45
Zr–Zr: 0.09 at 3.86 Å, ELF 0.18

Range of the smooth density's electrostatic energy at the nuclei, among each element's sites (eV; not core levels: no exchange, correlation or one-centre terms)
Zr 2.22, Po 0.56, F 1.06

Wall time and hardware
Rough PBE steps, only to start the orbitals (for the charges), in VASP at 600 eV, 42 atoms of S8 (P1), 10 k-points, 254 bands: 612 s on 16 CPU cores (AMD EPYC)
r²SCAN+rVV10, self-consistent (for the charges), in VASP at 600 eV, 42 atoms of S8 (P1), 10 k-points, 254 bands: 646 s on 16 CPU cores (AMD EPYC)
r²SCAN+rVV10, ELF of converged orbitals (for the charges), in VASP at 600 eV, 42 atoms of S8 (P1), 10 k-points, 256 bands: 17 s on 16 CPU cores (AMD EPYC)
Rough PBE steps, only to start the orbitals (for the charges' error bars), in VASP at 500 eV, 42 atoms of S8 (P1), 4 k-points, 254 bands: 120 s on 16 CPU cores (AMD EPYC)
r²SCAN, self-consistent (for the charges' error bars), in VASP at 500 eV, 42 atoms of S8 (P1), 4 k-points, 254 bands: 157 s on 16 CPU cores (AMD EPYC)
HSE06, self-consistent from converged r²SCAN orbitals (for the charges' error bars), in VASP at 500 eV, 42 atoms of S8 (P1), 4 k-points, 252 bands: 2629 s on 16 CPU cores (AMD EPYC)
Bader basins in critic2, 42 atoms of S8 (P1), grid 120×128×216: 11.7 s with 16 CPU threads (AMD EPYC)
Hirshfeld charges in critic2, 42 atoms of S8 (P1), grid 120×128×216: 15.6 s with 16 CPU threads (AMD EPYC)
